# A search under pressure: Ba3Ta4Ga13

DFT here is VASP in r²SCAN+rVV10.

BaGa4 at 5 GPa, as DFT relaxed it:
I4/mmm; a 4.417, b 4.417, c 10.489, α 90.0, β 90.0, γ 90.0
Ba 2a 0.000 0.000 0.000
Ga 4e 0.000 0.000 0.620
Ga 4d 0.500 0.000 0.750
Ba has 22 neighbours at 3.37–4.42 Å; Ga has 8 or 10 neighbours at 2.53–3.98 Å.

VASP's OSZICAR for BaGa4 at 5 GPa, and the stress from its OUTCAR, to which the script adds a correction for the finite basis (the Pulay stress):
       N       E                     dE             d eps       ncg     rms          rms(c)
DAV:   1    -0.737769820097E+02   -0.73777E+02   -0.21077E+00 16792   0.188E+01    0.438E+00
DAV:   2    -0.737661365710E+02    0.10845E-01   -0.48476E-01 16076   0.147E+01    0.472E+00
DAV:   3    -0.737725236647E+02   -0.63871E-02   -0.96712E-02 18488   0.347E+00    0.529E+00
DAV:   4    -0.737654246097E+02    0.70991E-02   -0.13475E-02 16712   0.548E+00    0.905E+00
DAV:   5    -0.737842876865E+02   -0.18863E-01   -0.79118E-02 16512   0.910E+00    0.218E+00
DAV:   6    -0.737812767804E+02    0.30109E-02   -0.12847E-02 16624   0.271E+00    0.167E+00
DAV:   7    -0.737807714349E+02    0.50535E-03   -0.62113E-03 20488   0.113E+00    0.641E-01
DAV:   8    -0.737811011360E+02   -0.32970E-03   -0.16527E-03 15072   0.481E-01    0.152E+00
DAV:   9    -0.737800160327E+02    0.10851E-02   -0.46499E-03 16512   0.242E+00    0.233E-01
DAV:  10    -0.737800580466E+02   -0.42014E-04   -0.80196E-04 14432   0.305E-01    0.172E-01
DAV:  11    -0.737800807594E+02   -0.22713E-04   -0.12293E-04 18944   0.169E-01    0.227E-01
DAV:  12    -0.737800351272E+02    0.45632E-04   -0.87686E-05 15836   0.326E-01    0.113E-01
DAV:  13    -0.737800283015E+02    0.68257E-05   -0.23775E-05 18248   0.116E-01    0.590E-02
DAV:  14    -0.737800353978E+02   -0.70962E-05   -0.38830E-06 11944   0.873E-02    0.715E-02
DAV:  15    -0.737800172083E+02    0.18189E-04   -0.68433E-06 13492   0.901E-02    0.169E-02
DAV:  16    -0.737800156429E+02    0.15654E-05   -0.13313E-06  9904   0.132E-02    0.835E-03
DAV:  17    -0.737800146952E+02    0.94779E-06   -0.10428E-06 10180   0.461E-02
   1 F= -.73780015E+02 E0= -.73777117E+02  d E =-.579631E-02
  in kB      45.18337    45.18337    42.01040     0.00000     0.00000    -0.00000
  external pressure =       44.13 kB  Pullay stress =        0.00 kB

BaGa2 at 5 GPa, as DFT relaxed it:
Imma; a 4.717, b 7.994, c 7.278, α 90.0, β 90.0, γ 90.0
Ba 4e 0.000 0.750 0.426
Ga 8h 0.000 0.080 0.157
Ba has 12 neighbours at 3.20–4.14 Å; Ga has 10 neighbours at 2.63–3.59 Å.

VASP's OSZICAR for BaGa2 at 5 GPa, and the stress from its OUTCAR, to which the script adds a correction for the finite basis (the Pulay stress):
       N       E                     dE             d eps       ncg     rms          rms(c)
DAV:   1    -0.101797335921E+03   -0.10180E+03   -0.26222E+00 11784   0.134E+01    0.284E+00
DAV:   2    -0.101780788267E+03    0.16548E-01   -0.61619E-01 12626   0.926E+00    0.516E+00
DAV:   3    -0.101787934935E+03   -0.71467E-02   -0.66458E-02 15784   0.161E+00    0.620E+00
DAV:   4    -0.101788928820E+03   -0.99388E-03   -0.23168E-02 14954   0.125E+00    0.541E+00
DAV:   5    -0.101796952032E+03   -0.80232E-02   -0.30339E-02 15360   0.741E-01    0.505E+00
DAV:   6    -0.101799005561E+03   -0.20535E-02   -0.94482E-03 14304   0.415E-01    0.452E+00
DAV:   7    -0.101799563352E+03   -0.55779E-03   -0.33063E-03 16776   0.247E-01    0.420E+00
DAV:   8    -0.101797494427E+03    0.20689E-02   -0.19162E-03 14024   0.265E-01    0.146E+00
DAV:   9    -0.101798566070E+03   -0.10716E-02   -0.76680E-04 15464   0.121E-01    0.308E+00
DAV:  10    -0.101797416456E+03    0.11496E-02   -0.30436E-04 12984   0.121E-01    0.172E+00
DAV:  11    -0.101796689265E+03    0.72719E-03   -0.31856E-04 15200   0.896E-02    0.774E-01
DAV:  12    -0.101796613709E+03    0.75557E-04   -0.65177E-05 14738   0.546E-02    0.683E-01
DAV:  13    -0.101796301830E+03    0.31188E-03   -0.38202E-04 14096   0.126E-01    0.100E-01
DAV:  14    -0.101796319352E+03   -0.17522E-04   -0.90093E-05 13892   0.548E-02    0.860E-02
DAV:  15    -0.101796296649E+03    0.22703E-04   -0.14217E-05 11448   0.185E-02    0.121E-02
DAV:  16    -0.101796316160E+03   -0.19511E-04   -0.18545E-06  8672   0.114E-02    0.445E-02
DAV:  17    -0.101796313138E+03    0.30224E-05   -0.45488E-07  6616   0.876E-03    0.367E-02
DAV:  18    -0.101796304630E+03    0.85082E-05   -0.21444E-07  6768   0.636E-03    0.159E-02
DAV:  19    -0.101796299774E+03    0.48552E-05   -0.14491E-07  6584   0.510E-03    0.362E-03
DAV:  20    -0.101796299727E+03    0.47379E-07   -0.10253E-07  6662   0.450E-03
   1 F= -.10179630E+03 E0= -.10179514E+03  d E =-.232708E-02
  in kB      43.10504    46.79337    44.41055    -0.00000     0.00000    -0.00000
  external pressure =       44.77 kB  Pullay stress =        0.00 kB

Ta3Ga2 at 5 GPa, as DFT relaxed it:
P4/mbm; a 6.798, b 6.798, c 3.445, α 90.0, β 90.0, γ 90.0
Ta 4h 0.176 0.324 0.500
Ta 2a 0.000 0.000 0.000
Ga 4g 0.126 0.626 0.000
Ta has 14 or 17 neighbours at 2.57–3.55 Å; Ga has 9 neighbours at 2.41–2.70 Å.

VASP's OSZICAR for Ta3Ga2 at 5 GPa, and the stress from its OUTCAR, to which the script adds a correction for the finite basis (the Pulay stress):
       N       E                     dE             d eps       ncg     rms          rms(c)
DAV:   1    -0.352014435449E+03   -0.35201E+03   -0.65551E+00  7040   0.178E+01    0.967E+01
DAV:   2    -0.351915829184E+03    0.98606E-01   -0.14818E+00  8960   0.715E+00    0.562E+01
DAV:   3    -0.352166976565E+03   -0.25115E+00   -0.15338E+00  7296   0.493E+00    0.103E+01
DAV:   4    -0.351896951563E+03    0.27003E+00   -0.12216E+00  7824   0.311E+00    0.200E+00
DAV:   5    -0.351900089695E+03   -0.31381E-02   -0.12113E-01  8008   0.160E+00    0.138E+00
DAV:   6    -0.351902050599E+03   -0.19609E-02   -0.16374E-02  8616   0.357E-01    0.164E+00
DAV:   7    -0.351901799578E+03    0.25102E-03   -0.15688E-03  9048   0.122E-01    0.963E-01
DAV:   8    -0.351901627797E+03    0.17178E-03   -0.50501E-04  8552   0.107E-01    0.220E-01
DAV:   9    -0.351901638641E+03   -0.10844E-04   -0.24586E-05  6344   0.214E-02    0.220E-01
DAV:  10    -0.351901616760E+03    0.21882E-04   -0.16802E-04  7864   0.314E-02    0.403E-01
DAV:  11    -0.351901621008E+03   -0.42485E-05   -0.39516E-05  6208   0.151E-02    0.101E-01
DAV:  12    -0.351901622939E+03   -0.19314E-05   -0.13550E-06  4056   0.585E-03
   1 F= -.35190162E+03 E0= -.35189430E+03  d E =-.146448E-01
  in kB      43.49179    43.49179    48.72588     0.00000     0.00000    -0.00000
  external pressure =       45.24 kB  Pullay stress =        0.00 kB
